# Thermal conductivity of the lattice: NaCr3Cl8O, polymorph S22

The nominal charges in NaCr3Cl8O are Na +1, Cr +3, Cl -1 and O -2.

Thermal conductivity of the lattice of polymorph S22, from three-phonon and isotope scattering in the learned potential (phono3py, relaxation times, with the terms between branches)
| T (K) | Mean over directions (W/(m K)) | Share from coherence between branches |
| --- | --- | --- |
| 100 | 6.45 | 2% |
| 200 | 3.07 | 8% |
| 300 | 2.15 | 14% |
| 600 | 1.29 | 29% |
| 900 | 1.01 | 40% |

At 300 K, in W/(m K)
| Mean | Error bar | Along a | Along b | Along c | Mean with 30 nm grains |
| --- | --- | --- | --- | --- | --- |
| 2.1 | ±1.0 | 3.26 | 0.679 | 2.54 | 1.41 |

Sources of the error bar of S22, added in quadrature
| Source | Arithmetic | Change (W/(m K)) |
| --- | --- | --- |
| Mesh, carried on to an endless one | (2.149 − 1.789)/(∛(216/84) − 1) | 0.973 |
| Range of the constants | 1.740 − 1.789 | −0.049 |

Diffusivity κ/C and effusivity √(κC) of S22, from the mean conductivity and the harmonic heat capacity
| T (K) | κ (W/(m K)) | C (MJ/(m³ K)) | Diffusivity (mm²/s) | Effusivity (W √s/(m² K)) |
| --- | --- | --- | --- | --- |
| 100 | 6.45 | 0.994 | 6.49 | 2530 |
| 300 | 2.15 | 1.78 | 1.20 | 1960 |
| 600 | 1.29 | 1.95 | 0.662 | 1580 |

The modes of S22 at 300 K, with medians weighted by the heat carried as particles
| Median frequency (THz) | Speed (km/s) | Lifetime (ps) | Mean free path (nm) |
| --- | --- | --- | --- |
| 1.5 | 2.40 | 7.3 | 18 |

Anharmonicity of S22
| T (K) | Width ÷ frequency, capped at 100%, mean by heat capacity | Heat capacity in overdamped modes | Anharmonic share of the rms force |
| --- | --- | --- | --- |
| 100 | 0.7% | 0.0% | 18% |
| 300 | 2.0% | 0.0% | 23% |
| 600 | 3.9% | 0.0% | 33% |

Limits and warnings
The bar is the mean's alone, and covers the mesh and the range of the third-order constants, but those constants weren't tested against DFT for S22. It doesn't cover the harmonic supercell's size, four-phonon scattering, the shift of frequencies with temperature or defects, which may matter more.
In S22 a coarser mesh changes the value at 300 K by −17%, so it isn't converged to better than that.
The potential has no spins, so magnetic order, its heat capacity and its coupling to the lattice are left out.
For Na in S22 47% of the rms force isn't harmonic at 300 K, so that element's motion is rough from there.
No separate long-range electric term is added to the phonons, so the splitting of longitudinal from transverse optical modes is missing at Γ and rough near it.
The values are for a perfect crystal, and assume that the phase survives at each temperature.

Wall time and hardware
The test of anharmonicity, the third-order constants and phono3py's three runs, in the learned potential, for S22 (26 atoms in the cell): 616 s on one H100 and 20 CPU cores, both shared with up to five other calculations.


The mesh misses the longest sound waves, which its part of the bar doesn't cover. In other structures that left the conductivity
  too low as a rule, most of all when cold.

By direction the mesh's error is larger. At 300 K, the run with sampled wave vectors gives 3.58 ± 0.14, 0.69 ± 0.04 and 3.24 ±
  0.13 W/(m K) along a, b and c of S22, against 3.26, 0.679 and 2.54.